# Phonons of S73 in DFT: SrCoCu3O4

Calculated with VASP (r²SCAN+rVV10) and phonopy.

## The displacements

| Run | Atom | Displacement (Å) | Energy above the undisplaced cell (meV) | Restoring force over displacement (eV/Å²) | Electronic steps |
| --- | --- | --- | --- | --- | --- |
| 1 | O 1 | 0.0139 0.0143 −0.0007 | 3.59 | 18.190 | 29 |
| 2 | O 1 | 0.0139 −0.0005 0.0144 | 2.98 | 15.164 | 29 |
| 3 | O 1 | 0.0007 −0.0142 −0.0140 | 1.65 | 8.350 | 29 |
| 4 | O 3 | 0.0139 0.0143 −0.0007 | 3.18 | 16.035 | 29 |
| 5 | O 3 | 0.0139 −0.0005 0.0144 | 1.47 | 7.039 | 30 |
| 6 | O 3 | 0.0007 −0.0142 −0.0140 | 0.74 | 3.001 | 29 |
| 7 | O 5 | 0.0139 0.0143 −0.0007 | 2.97 | 15.141 | 29 |
| 8 | O 5 | 0.0139 −0.0005 0.0144 | 3.63 | 18.227 | 30 |
| 9 | O 5 | 0.0007 −0.0142 −0.0140 | 1.58 | 8.333 | 29 |
| 10 | O 7 | 0.0139 0.0143 −0.0007 | 1.35 | 6.556 | 29 |
| 11 | O 7 | 0.0139 −0.0005 0.0144 | 2.72 | 13.627 | 30 |
| 12 | O 7 | 0.0007 −0.0142 −0.0140 | 3.27 | 16.131 | 29 |
| 13 | O 9 | 0.0139 0.0143 −0.0007 | 1.32 | 6.953 | 29 |
| 14 | O 9 | 0.0139 −0.0005 0.0144 | 3.18 | 15.980 | 28 |
| 15 | O 9 | 0.0007 −0.0142 −0.0140 | 0.61 | 3.021 | 29 |
| 16 | O 11 | 0.0139 0.0143 −0.0007 | 1.11 | 5.438 | 29 |
| 17 | O 11 | 0.0139 −0.0005 0.0144 | 2.45 | 12.205 | 29 |
| 18 | O 11 | 0.0007 −0.0142 −0.0140 | 1.74 | 8.517 | 29 |
| 19 | O 13 | 0.0139 0.0143 −0.0007 | 2.72 | 13.639 | 30 |
| 20 | O 13 | 0.0139 −0.0005 0.0144 | 1.28 | 6.530 | 29 |
| 21 | O 13 | 0.0007 −0.0142 −0.0140 | 3.27 | 16.143 | 28 |
| 22 | O 15 | 0.0139 0.0143 −0.0007 | 2.50 | 12.180 | 30 |
| 23 | O 15 | 0.0139 −0.0005 0.0144 | 1.22 | 5.460 | 29 |
| 24 | O 15 | 0.0007 −0.0142 −0.0140 | 1.57 | 8.502 | 28 |
| 25 | Co 17 | 0.0139 0.0143 −0.0007 | 4.95 | 25.776 | 29 |
| 26 | Co 17 | 0.0139 −0.0005 0.0144 | 2.86 | 14.844 | 29 |
| 27 | Co 17 | 0.0007 −0.0142 −0.0140 | 3.13 | 15.411 | 28 |
| 28 | Co 19 | 0.0139 0.0143 −0.0007 | 2.98 | 14.887 | 29 |
| 29 | Co 19 | 0.0139 −0.0005 0.0144 | 5.18 | 25.837 | 29 |
| 30 | Co 19 | 0.0007 −0.0142 −0.0140 | 2.92 | 15.283 | 28 |
| 31 | Cu 21 | 0.0139 0.0143 −0.0007 | 1.06 | 4.987 | 29 |
| 32 | Cu 21 | 0.0139 −0.0005 0.0144 | 4.67 | 22.603 | 29 |
| 33 | Cu 21 | 0.0007 −0.0142 −0.0140 | 0.64 | 3.392 | 28 |
| 34 | Cu 23 | 0.0139 0.0143 −0.0007 | 2.07 | 9.993 | 28 |
| 35 | Cu 23 | 0.0139 −0.0005 0.0144 | 1.73 | 8.626 | 28 |
| 36 | Cu 23 | 0.0007 −0.0142 −0.0140 | 0.68 | 3.745 | 29 |
| 37 | Cu 25 | 0.0139 0.0143 −0.0007 | 1.67 | 8.565 | 29 |
| 38 | Cu 25 | 0.0139 −0.0005 0.0144 | 1.97 | 10.063 | 28 |
| 39 | Cu 25 | 0.0007 −0.0142 −0.0140 | 0.79 | 3.789 | 29 |
| 40 | Cu 27 | 0.0139 0.0143 −0.0007 | 0.74 | 3.859 | 28 |
| 41 | Cu 27 | 0.0139 −0.0005 0.0144 | 0.46 | 2.662 | 29 |
| 42 | Cu 27 | 0.0007 −0.0142 −0.0140 | 2.96 | 14.543 | 29 |
| 43 | Cu 29 | 0.0139 0.0143 −0.0007 | 4.66 | 22.552 | 28 |
| 44 | Cu 29 | 0.0139 −0.0005 0.0144 | 1.01 | 4.952 | 29 |
| 45 | Cu 29 | 0.0007 −0.0142 −0.0140 | 0.65 | 3.352 | 29 |
| 46 | Cu 31 | 0.0139 0.0143 −0.0007 | 0.51 | 2.662 | 29 |
| 47 | Cu 31 | 0.0139 −0.0005 0.0144 | 0.67 | 3.870 | 30 |
| 48 | Cu 31 | 0.0007 −0.0142 −0.0140 | 2.86 | 14.502 | 29 |
| 49 | Sr 33 | 0.0139 0.0143 −0.0007 | 1.26 | 6.966 | 28 |
| 50 | Sr 33 | 0.0139 −0.0005 0.0144 | 1.25 | 6.381 | 29 |
| 51 | Sr 33 | 0.0007 −0.0142 −0.0140 | 1.10 | 5.321 | 29 |
| 52 | Sr 35 | 0.0139 0.0143 −0.0007 | 1.37 | 6.352 | 29 |
| 53 | Sr 35 | 0.0139 −0.0005 0.0144 | 1.30 | 6.904 | 29 |
| 54 | Sr 35 | 0.0007 −0.0142 −0.0140 | 1.16 | 5.292 | 28 |
| 55 | O 1 | −0.0139 −0.0143 0.0007 | 3.84 | 19.008 | 29 |
| 56 | O 1 | −0.0139 0.0005 −0.0144 | 2.91 | 14.309 | 29 |
| 57 | O 1 | −0.0007 0.0142 0.0140 | 1.81 | 8.985 | 29 |
| 58 | O 3 | −0.0139 −0.0143 0.0007 | 3.07 | 15.299 | 30 |
| 59 | O 3 | −0.0139 0.0005 −0.0144 | 1.34 | 7.048 | 29 |
| 60 | O 3 | −0.0007 0.0142 0.0140 | 0.47 | 3.024 | 29 |
| 61 | O 5 | −0.0139 −0.0143 0.0007 | 2.90 | 14.294 | 30 |
| 62 | O 5 | −0.0139 0.0005 −0.0144 | 3.81 | 19.036 | 28 |
| 63 | O 5 | −0.0007 0.0142 0.0140 | 1.87 | 8.962 | 29 |
| 64 | O 7 | −0.0139 −0.0143 0.0007 | 1.26 | 6.512 | 29 |
| 65 | O 7 | −0.0139 0.0005 −0.0144 | 2.98 | 14.901 | 29 |
| 66 | O 7 | −0.0007 0.0142 0.0140 | 3.20 | 16.320 | 28 |
| 67 | O 9 | −0.0139 −0.0143 0.0007 | 1.47 | 6.979 | 29 |
| 68 | O 9 | −0.0139 0.0005 −0.0144 | 3.05 | 15.255 | 28 |
| 69 | O 9 | −0.0007 0.0142 0.0140 | 0.60 | 3.047 | 29 |
| 70 | O 11 | −0.0139 −0.0143 0.0007 | 1.04 | 5.296 | 28 |
| 71 | O 11 | −0.0139 0.0005 −0.0144 | 2.45 | 12.312 | 29 |
| 72 | O 11 | −0.0007 0.0142 0.0140 | 1.61 | 8.232 | 29 |
| 73 | O 13 | −0.0139 −0.0143 0.0007 | 2.98 | 14.881 | 29 |
| 74 | O 13 | −0.0139 0.0005 −0.0144 | 1.32 | 6.480 | 29 |
| 75 | O 13 | −0.0007 0.0142 0.0140 | 3.22 | 16.337 | 29 |
| 76 | O 15 | −0.0139 −0.0143 0.0007 | 2.39 | 12.296 | 29 |
| 77 | O 15 | −0.0139 0.0005 −0.0144 | 0.94 | 5.332 | 29 |
| 78 | O 15 | −0.0007 0.0142 0.0140 | 1.77 | 8.219 | 29 |
| 79 | Co 17 | −0.0139 −0.0143 0.0007 | 5.19 | 25.492 | 28 |
| 80 | Co 17 | −0.0139 0.0005 −0.0144 | 2.99 | 14.684 | 28 |
| 81 | Co 17 | −0.0007 0.0142 0.0140 | 3.02 | 15.720 | 29 |
| 82 | Co 19 | −0.0139 −0.0143 0.0007 | 2.87 | 14.624 | 29 |
| 83 | Co 19 | −0.0139 0.0005 −0.0144 | 4.94 | 25.311 | 28 |
| 84 | Co 19 | −0.0007 0.0142 0.0140 | 3.22 | 15.745 | 29 |
| 85 | Cu 21 | −0.0139 −0.0143 0.0007 | 0.90 | 4.886 | 29 |
| 86 | Cu 21 | −0.0139 0.0005 −0.0144 | 4.30 | 22.305 | 29 |
| 87 | Cu 21 | −0.0007 0.0142 0.0140 | 0.70 | 3.357 | 29 |
| 88 | Cu 23 | −0.0139 −0.0143 0.0007 | 1.97 | 10.138 | 29 |
| 89 | Cu 23 | −0.0139 0.0005 −0.0144 | 1.78 | 8.887 | 29 |
| 90 | Cu 23 | −0.0007 0.0142 0.0140 | 0.82 | 3.709 | 28 |
| 91 | Cu 25 | −0.0139 −0.0143 0.0007 | 1.81 | 8.790 | 29 |
| 92 | Cu 25 | −0.0139 0.0005 −0.0144 | 2.09 | 10.221 | 29 |
| 93 | Cu 25 | −0.0007 0.0142 0.0140 | 0.72 | 3.751 | 29 |
| 94 | Cu 27 | −0.0139 −0.0143 0.0007 | 0.82 | 3.915 | 28 |
| 95 | Cu 27 | −0.0139 0.0005 −0.0144 | 0.60 | 2.705 | 29 |
| 96 | Cu 27 | −0.0007 0.0142 0.0140 | 2.75 | 14.018 | 29 |
| 97 | Cu 29 | −0.0139 −0.0143 0.0007 | 4.29 | 22.262 | 29 |
| 98 | Cu 29 | −0.0139 0.0005 −0.0144 | 0.95 | 4.868 | 30 |
| 99 | Cu 29 | −0.0007 0.0142 0.0140 | 0.69 | 3.362 | 29 |
| 100 | Cu 31 | −0.0139 −0.0143 0.0007 | 0.56 | 2.701 | 28 |
| 101 | Cu 31 | −0.0139 0.0005 −0.0144 | 0.88 | 3.917 | 30 |
| 102 | Cu 31 | −0.0007 0.0142 0.0140 | 2.83 | 13.962 | 29 |
| 103 | Sr 33 | −0.0139 −0.0143 0.0007 | 1.54 | 7.035 | 29 |
| 104 | Sr 33 | −0.0139 0.0005 −0.0144 | 1.32 | 6.467 | 29 |
| 105 | Sr 33 | −0.0007 0.0142 0.0140 | 1.02 | 5.301 | 28 |
| 106 | Sr 35 | −0.0139 −0.0143 0.0007 | 1.19 | 6.431 | 28 |
| 107 | Sr 35 | −0.0139 0.0005 −0.0144 | 1.48 | 6.971 | 28 |
| 108 | Sr 35 | −0.0007 0.0142 0.0140 | 0.95 | 5.270 | 28 |

## The run that the report quotes

```
DAV:  23    -0.397985659021E+03   -0.12337E-04   -0.38224E-05 17992   0.117E-01    0.364E-02
DAV:  24    -0.397985668044E+03   -0.90230E-05   -0.17386E-05 16472   0.757E-02    0.276E-02
DAV:  25    -0.397985675446E+03   -0.74020E-05   -0.94982E-06 12472   0.101E-01    0.217E-02
DAV:  26    -0.397985679597E+03   -0.41510E-05   -0.18616E-05 14048   0.938E-02    0.148E-02
DAV:  27    -0.397985684693E+03   -0.50954E-05   -0.20347E-05 14760   0.543E-02    0.106E-02
DAV:  28    -0.397985686111E+03   -0.14179E-05   -0.78537E-06 12216   0.307E-02    0.661E-03
DAV:  29    -0.397985686436E+03   -0.32500E-06   -0.38370E-06 11064   0.199E-02
   1 F= -.39798569E+03 E0= -.39798569E+03  d E =-.540164E-22  mag=    15.9999
```

```
  FREE ENERGIE OF THE ION-ELECTRON SYSTEM (eV)
  ---------------------------------------------------
  free  energy   TOTEN  =      -397.98568644 eV

  energy  without entropy=     -397.98568644  energy(sigma->0) =     -397.98568644
 POSITION                                       TOTAL-FORCE (eV/Angst)
 -----------------------------------------------------------------------------------
      6.63549      1.82985     -1.91609         0.183393     -0.092017      0.081240
      6.48046      1.77890      4.46282         0.002867     -0.002938     -0.002703
      2.55038     -5.73449     -4.16771        -0.006545      0.005589      0.004663
      8.40248      0.40720      1.89599        -0.006791      0.003708      0.004982
      9.71471      0.41356     -0.65811         0.221379     -0.091632      0.096760
      3.55613      0.59576     -0.47919         0.003818     -0.005671     -0.004794
      7.68505     -2.44498      0.50046         0.000425     -0.001557      0.004260
      7.53360      3.92987      0.36417        -0.000736     -0.001246      0.003637
      5.47531     -1.98809     -1.80477         0.002818      0.003223     -0.003050
     11.32741      4.15360      4.25893         0.000028      0.008234     -0.002933
      5.38227      0.13670      1.65480        -0.000548     -0.000852      0.002595
      5.53729      0.18766     -4.72412        -0.003763     -0.000605     -0.001549
      4.75984     -3.42841     -4.64433         0.001225      0.003194     -0.000666
     10.61194      2.71328      1.41936         0.001571      0.001787     -0.001761
      2.46061     -2.23687     -2.07477        -0.000377     -0.001409     -0.007864
      8.31271      3.90482      3.98893        -0.001229     -0.002446     -0.006629
      3.79739      1.21001      1.36913         0.001991      0.006581      0.002141
      9.95597      1.02781      1.19021         0.011043      0.013446      0.023179
      6.87853      3.68464     -1.31977        -0.002670     -0.013919     -0.006664
      7.02998     -2.69022     -1.18348        -0.001767      0.001282     -0.003715
      8.15800      1.00567     -1.31800        -0.431581      0.184426     -0.215881
      7.98907      0.95526      5.04655        -0.006112      0.001674     -0.003866
      2.43742     -0.67125     -3.04641         0.000301     -0.004830      0.000482
      8.59600     -0.85345     -3.22533         0.000449     -0.003133     -0.001103
      5.51370     -0.75792     -3.14225         0.002363      0.002423      0.002211
      5.35868     -0.80888      3.23666         0.002401      0.000745      0.000564
      3.87877     -2.85946     -3.12747         0.000327      0.001044      0.003426
      9.73087      3.28223      2.93622         0.000862     -0.000016      0.002705
      5.21539     -5.20842     -1.17687         0.006340     -0.000592     -0.002675
      5.06393      1.16643     -1.31317         0.006127     -0.000416      0.002812
      6.80415     -0.92077      1.05045         0.003903     -0.003192      0.000123
      6.65270      5.45408      0.91415         0.004708     -0.003333      0.001496
     10.03550     -1.95656     -0.12011         0.006279     -0.004795      0.000821
      3.87692     -1.77436      0.05881         0.003318      0.005949     -0.001714
      0.95340     -3.86600     -3.97766        -0.001746     -0.007286      0.021757
      6.80550      2.27569      2.08603        -0.004071     -0.001419      0.007713
 -----------------------------------------------------------------------------------
    total drift:                                0.003352      0.005440      0.005315
```

## Frequencies at the wave vectors that the supercell holds, in THz

(0.500, 0.500, 0.500): 1.06 1.08 1.94 1.94 2.30 2.31 2.53 2.54 2.73 2.74 2.94 2.94 3.10 3.11 3.43 3.43 3.65 3.65 3.79 3.80 4.22 4.23 4.74 4.74 5.31 5.31 5.95 5.96 6.40 6.41 7.01 7.02 7.96 7.99 9.79 9.83 11.90 11.93 13.48 13.51 15.36 15.38 15.68 15.69 16.02 16.05 17.55 17.56 19.07 19.08 19.71 19.72 20.29 20.29

Further known sources of error: the phonons' missing dipole–dipole term.
